# Self-consistent phonons for S106: CsRbAgBrF2

Its self-consistent runs, the preliminary ones and those for corrections included. Energies and band edges depend on the cutoff and k-points, and different programs and functionals share no zero. A gap that is reported also takes in k-points off these meshes
| Program | Functional | Cutoff (eV) | Cell | Å³/atom | k-points | Energy (eV) | Band edges on its mesh (eV) | Pressure (GPa) | Largest force (eV/Å) |
| --- | --- | --- | --- | --- | --- | --- | --- | --- | --- |
| Our DFT code | r2scan+rvv10 | 500 | Cs2Rb2Ag2Br2F4 | 25.303 | 12 | −41958.22591 | 4.4106 6.9461 | −0.135 | 0.0284 |
| Our DFT code | r2scan+rvv10 | 500 | Cs2Rb2Ag2Br2F4 | 25.106 | 12 | −41958.22909 | 4.5646 6.9985 | −0.005 | 0.0046 |
| Our DFT code | r2scan+rvv10 | 500 | Cs2Rb2Ag2Br2F4 | 25.106 | 36 | −41958.22956 | 4.5645 6.9984 | −0.005 | 0.0046 |
| Our DFT code | r2scan+rvv10 | 500 | Cs2Rb2Ag2Br2F4 | 25.106 | 18 | −41958.22983 | 4.4620 7.2797 | −0.006 | 0.0046 |
| Our DFT code | r2scan+rvv10 | 500 | Cs6Rb6Ag6Br6F12 | 26.667 | 6 | −125871.17475 | 3.9386 6.5484 | 0.374 | 2.4201 |
| Our DFT code | r2scan+rvv10 | 500 | Cs6Rb6Ag6Br6F12 | 26.667 | 6 | −125871.53570 | 4.0683 6.5647 | −0.554 | 1.8107 |
| Our DFT code | r2scan+rvv10 | 500 | Cs6Rb6Ag6Br6F12 | 26.667 | 6 | −125871.65150 | 3.9312 6.4607 | −0.381 | 1.7997 |
| Our DFT code | r2scan+rvv10 | 500 | Cs6Rb6Ag6Br6F12 | 26.667 | 6 | −125871.67993 | 4.0833 6.5009 | 0.092 | 2.9120 |
| Our DFT code | r2scan+rvv10 | 500 | Cs6Rb6Ag6Br6F12 | 26.667 | 6 | −125872.06279 | 3.8973 6.4748 | −0.696 | 1.7913 |
| Our DFT code | r2scan+rvv10 | 500 | Cs6Rb6Ag6Br6F12 | 26.667 | 6 | −125871.43297 | 3.7017 6.2953 | −0.506 | 2.8626 |
| Our DFT code | r2scan+rvv10 | 500 | Cs6Rb6Ag6Br6F12 | 26.667 | 6 | −125871.52900 | 3.7564 6.5445 | −0.174 | 1.8430 |
| Our DFT code | r2scan+rvv10 | 500 | Cs6Rb6Ag6Br6F12 | 26.667 | 6 | −125871.59284 | 3.7994 6.4008 | −0.747 | 1.3462 |
| Our DFT code | r2scan+rvv10 | 500 | Cs6Rb6Ag6Br6F12 | 26.667 | 6 | −125871.43275 | 4.1293 6.4077 | 0.088 | 1.7249 |
| Our DFT code | r2scan+rvv10 | 500 | Cs6Rb6Ag6Br6F12 | 26.667 | 6 | −125871.45541 | 4.0553 6.5966 | 0.130 | 2.6293 |
| Our DFT code | r2scan+rvv10 | 500 | Cs6Rb6Ag6Br6F12 | 26.667 | 6 | −125871.88833 | 3.9113 6.4635 | −0.590 | 1.4924 |
| Our DFT code | r2scan+rvv10 | 500 | Cs6Rb6Ag6Br6F12 | 26.667 | 6 | −125871.97679 | 3.9618 6.4378 | −0.935 | 1.3972 |
| Our DFT code | r2scan+rvv10 | 500 | Cs6Rb6Ag6Br6F12 | 26.667 | 6 | −125872.29165 | 3.8738 6.3253 | −0.952 | 1.4488 |
| Our DFT code | r2scan+rvv10 | 500 | Cs6Rb6Ag6Br6F12 | 26.667 | 6 | −125872.25899 | 3.8583 6.3773 | −1.065 | 1.1159 |
